# Phonons of CrAgO2 in DFT: CeCr2AgO8

Calculated with VASP (r²SCAN+rVV10) and phonopy.

## The displacements

| Run | Atom | Displacement (Å) | Energy above the undisplaced cell (meV) | Restoring force over displacement (eV/Å²) | Electronic steps |
| --- | --- | --- | --- | --- | --- |
| 1 | O 1 | −0.0000 −0.0162 −0.0117 | 3.69 | 15.445 | 21 |
| 2 | O 1 | −0.0173 −0.0100 0.0000 | 2.87 | 12.776 | 21 |
| 3 | Cr 41 | −0.0000 −0.0162 −0.0117 | 5.34 | 23.599 | 21 |
| 4 | Cr 41 | −0.0173 −0.0100 0.0000 | 5.71 | 26.406 | 21 |
| 5 | Ag 61 | −0.0000 −0.0162 −0.0117 | 2.45 | 8.988 | 21 |
| 6 | Ag 61 | −0.0173 −0.0100 0.0000 | 1.12 | 4.029 | 21 |
| 7 | O 1 | 0.0000 0.0162 0.0117 | 3.61 | 14.684 | 21 |
| 8 | O 1 | 0.0173 0.0100 0.0000 | 2.94 | 13.244 | 21 |
| 9 | Cr 41 | 0.0000 0.0162 0.0117 | 5.39 | 23.583 | 21 |
| 10 | Cr 41 | 0.0173 0.0100 0.0000 | 5.67 | 26.439 | 21 |
| 11 | Ag 61 | 0.0000 0.0162 0.0117 | 2.44 | 8.987 | 21 |
| 12 | Ag 61 | 0.0173 0.0100 0.0000 | 1.12 | 4.030 | 21 |

## The run that the report quotes

```
DAV:  15    -0.107228144460E+04    0.50704E-02   -0.29765E-02 23992   0.819E-01    0.205E-01
DAV:  16    -0.107228176557E+04   -0.32098E-03   -0.81860E-03 24416   0.426E-01    0.912E-02
DAV:  17    -0.107228201794E+04   -0.25237E-03   -0.98985E-04 26360   0.123E-01    0.566E-02
DAV:  18    -0.107228208486E+04   -0.66911E-04   -0.31037E-04 24288   0.774E-02    0.210E-02
DAV:  19    -0.107228208699E+04   -0.21318E-05   -0.91571E-05 20872   0.424E-02    0.154E-02
DAV:  20    -0.107228206944E+04    0.17546E-04   -0.19863E-05 12568   0.211E-02    0.589E-03
DAV:  21    -0.107228207169E+04   -0.22487E-05   -0.86479E-06 11432   0.155E-02
   1 F= -.10722821E+04 E0= -.10722821E+04  d E =-.253170E-11  mag=    59.9997
```

```
  FREE ENERGIE OF THE ION-ELECTRON SYSTEM (eV)
  ---------------------------------------------------
  free  energy   TOTEN  =     -1072.28207169 eV

  energy  without entropy=    -1072.28207169  energy(sigma->0) =    -1072.28207169
 POSITION                                       TOTAL-FORCE (eV/Angst)
 -----------------------------------------------------------------------------------
     -0.00000    -10.31966     -2.09244         0.059265      0.012540      0.010785
     -2.97903    -10.31966     -2.09244         0.069385      0.040059     -0.018899
     -5.95806    -10.31966     -2.09244        -0.008540     -0.001583     -0.001714
     -0.00000     -5.15983     -2.09244        -0.001814     -0.008944     -0.002839
     -2.97903     -5.15983     -2.09244         0.002134      0.001006      0.000795
      1.48951     -9.45969      4.07870        -0.001347      0.000642      0.000472
      1.48951    -12.89958     -2.09244         0.001938      0.001345      0.000795
     -1.48952    -12.89958     -2.09244         0.005332     -0.004275      0.001268
     -4.46855    -12.89958     -2.09244        -0.005641     -0.006604     -0.001714
      1.48951     -7.73975     -2.09244        -0.008757     -0.005056     -0.003190
     -1.48952     -7.73975     -2.09244         0.040492      0.045055      0.010785
     -4.46855     -7.73975     -2.09244        -0.001036      0.006755      0.001268
      2.97903     -6.87977      4.07870        -0.000400     -0.000231     -0.001344
     -0.00000     -6.87977      4.07870        -0.000117     -0.001488      0.000472
     -2.97903    -15.47949     -2.09244        -0.000068     -0.000354     -0.000773
      2.97903    -10.31966     -2.09244        -0.008653      0.002901     -0.002839
     -1.48951     -9.45969      4.07870         0.001539      0.000888     -0.001217
      4.46854     -4.29986      4.07870        -0.000226      0.000517     -0.000207
     -7.44758     -7.73975     -2.09244        -0.000340      0.000118     -0.000773
      5.95806     -6.87977      4.07870         0.000335     -0.000455     -0.000207
     -0.00000     -8.59972     -4.07870         0.081179      0.046869     -0.026053
     -2.97903     -8.59972     -4.07870         0.057099      0.013819      0.010595
      1.48952    -12.89957      2.09244        -0.008501      0.002707     -0.001553
     -1.48951    -12.89957      2.09244        -0.000163     -0.000240      0.000534
      4.46855     -7.73974      2.09244        -0.000115     -0.001603      0.001898
      1.48951     -7.73974      2.09244        -0.000362     -0.000209     -0.000137
      1.48952     -2.57991      2.09244        -0.001160      0.007006      0.002593
     -1.48951    -11.17963     -4.07870         0.040518      0.042540      0.010595
     -4.46854    -11.17963     -4.07870        -0.008655     -0.004997     -0.001929
     -7.44757    -11.17963     -4.07870        -0.005768     -0.006566     -0.000212
      5.95806    -10.31966      2.09244         0.005488     -0.004508      0.002593
      2.97903    -10.31966      2.09244         0.001806      0.001562      0.002143
      2.97903     -5.15983      2.09244        -0.001446      0.000702      0.001898
      0.00000     -5.15983      2.09244         0.002256      0.000783      0.002143
     -2.97903     -5.15983      2.09244        -0.001906     -0.008715     -0.001553
     -5.95806    -13.75955     -4.07870        -0.008570     -0.001713     -0.000212
     -1.48951     -7.73974      2.09244         0.000239     -0.000369      0.001311
     -4.46854     -7.73974      2.09244        -0.000289     -0.000021      0.000534
      0.00000    -10.31966      2.09244        -0.000199      0.000392      0.001311
     -2.97903    -10.31966      2.09244         0.001554      0.000897      0.000088
     -1.47219     -9.44969     -3.08557        -0.457939     -0.264391      0.000684
     -4.46855     -9.45969     -3.08557         0.067214     -0.013292      0.011755
     -7.44758     -9.45969     -3.08557         0.006837      0.003912     -0.004640
      5.95806     -8.59972      3.08557        -0.002941      0.003774      0.004623
      2.97903     -8.59972      3.08557         0.001751      0.001060     -0.004365
      0.00000     -8.59972      3.08557        -0.000391     -0.000226      0.004221
      0.00000    -12.03960     -3.08557        -0.021650     -0.012294     -0.018153
     -2.97903    -12.03960     -3.08557         0.022095      0.064855      0.011755
     -5.95806    -12.03960     -3.08557         0.014165      0.008178     -0.004253
     -0.00000     -6.87977     -3.08557         0.023009      0.067137      0.011493
     -2.97903     -6.87977     -3.08557        -0.021472     -0.012603     -0.018153
      1.48952    -11.17963      3.08557         0.001704     -0.004242      0.004665
      1.48951     -6.01980      3.08557         0.001794      0.000987     -0.004365
     -1.48952     -6.01980      3.08557        -0.002822      0.003597      0.004665
     -4.46854    -14.61952     -3.08557         0.006806      0.003965     -0.004640
      1.48952     -9.45969     -3.08557         0.069646     -0.013642      0.011493
     -2.97903     -8.59972      3.08557        -0.000279     -0.000128     -0.005768
      2.97903     -3.43989      3.08557         0.001798     -0.004434      0.004623
     -1.48951    -11.17963      3.08557        -0.000251     -0.000178     -0.005768
      4.46854     -6.01980      3.08557        -0.000498     -0.000287      0.004033
      0.00000    -10.31966      0.00000        -0.001676      0.000186      0.009258
     -2.97903    -10.31966      0.00000        -0.002712     -0.001566     -0.018416
      2.97903     -5.15983     -0.00000         0.001335     -0.000052     -0.001605
     -0.00000     -5.15983     -0.00000        -0.000258      0.000748      0.001591
     -2.97903     -5.15983      0.00000        -0.000113      0.000699      0.001560
     -5.95806     -5.15983      0.00000         0.001250     -0.000033     -0.001619
      1.48951    -12.89957     -0.00000         0.000549     -0.000448      0.001560
     -1.48951    -12.89958      0.00000        -0.000656      0.000683     -0.001802
      4.46855     -7.73975      0.00000         0.000623      0.001182     -0.001605
      1.48951     -7.73975      0.00000         0.000722      0.000417      0.002932
     -1.48952     -7.73974     -0.00000        -0.000677     -0.001544      0.009258
     -4.46855     -7.73974     -0.00000         0.000263     -0.000910     -0.001802
     -4.46854     -2.57992      0.00000         0.000766      0.000442      0.002938
     -0.00000    -15.47949      0.00000         0.000596      0.001098     -0.001619
      5.95806    -10.31966     -0.00000        -0.000680      0.000598     -0.001801
      2.97903    -10.31966      0.00000         0.000519     -0.000598      0.001591
      0.00000     -0.00000      0.00000        -0.002661     -0.001536     -0.018579
      4.46854    -12.89957      0.00000        -0.001703      0.000145      0.009273
      1.48952     -2.57992      0.00000         0.000178     -0.000887     -0.001801
     -1.48951     -2.57992      0.00000        -0.000726     -0.001547      0.009273
 -----------------------------------------------------------------------------------
    total drift:                               -0.001197     -0.000691      0.004882
```

## Frequencies at the wave vectors that the supercell holds, in THz

(−0.100, 0.200, 0.500): 2.07 2.49 3.74 4.71 6.41 6.55 14.06 14.27 14.39 16.35 18.19 20.04

(−0.250, 0.000, −0.250): 2.21 2.92 4.70 5.11 6.91 8.45 13.98 14.01 14.42 16.64 17.68 19.59

(−0.150, −0.200, 0.250): 2.38 2.97 3.34 6.58 8.21 9.54 13.58 14.22 14.50 17.03 17.83 18.57

(0.200, −0.400, −0.000): 2.55 3.43 3.43 7.42 8.07 10.42 13.43 14.36 14.50 16.82 17.75 18.19

(−0.050, −0.400, −0.250): 2.57 3.72 4.93 7.37 7.59 12.20 13.48 14.26 14.53 15.53 17.39 18.56

(0.500, 0.000, 0.500): 2.57 3.88 4.89 7.36 7.76 12.59 13.52 14.31 14.65 15.66 17.14 18.25

(−0.400, −0.200, 0.000): 2.99 3.60 4.74 7.49 9.54 12.19 13.32 14.53 14.68 15.72 16.99 18.06

(−0.300, −0.400, 0.500): 3.23 3.46 4.88 7.25 10.47 11.98 12.84 14.61 14.79 16.35 16.45 17.94

Further known sources of error: the phonons' missing dipole–dipole term.
